# Optical properties: MnSnN6O18, polymorph S5

The nominal charges in MnSnN6O18 are Mn +4, Sn +2, N +5 and O -2.

Optical properties of MnSnN6O18 in polymorph S5
Structure: S5 (P-1), 26 atoms
Spins: parallel, as relaxed; U − J: Mn 2.2 eV, as calculated in VASP for this composition, chosen within the range tried to match HSE06's moment
Method: independent electrons in r²SCAN+rVV10+U, shifted by 1.21 eV to HSE06's gap
Left out: excitons, local fields (not in the ±; a field response has them), transitions that need a phonon, spin–orbit coupling in the spectrum, bands over 27 eV up, transitions within an open shell


VASP, static dielectric tensor before the shift
     E(ev)        X           Y           Z          XY          YZ          ZX
    0.000000    2.982504    3.188587    2.920988    0.478852   -0.102734   -0.008647

VASP, HSE06's levels at the band edges (eV)
 spin component 1
 k-point     7 :       0.0000    0.5000    0.5000
  band No.  band energies     occupation
     85       0.0646      1.00000
     86       0.2907      1.00000
     87       4.6399      0.00000
     88       4.6813      0.00000
 spin component 1
 k-point     2 :       0.5000    0.0000    0.0000
  band No.  band energies     occupation
     85       0.0394      1.00000
     86       0.2319      1.00000
     87       4.3486      0.00000
     88       4.8607      0.00000

Direct transitions in r²SCAN+rVV10+U, with oscillator strengths f along x, y, z
lowest: 2.928 eV at (-0.333, 0.25, 0.333) in spin 1, (Mn d 49% and O p 47%) → (O p 48% and N p 34%), f = 0.0206, 0.0541, 0.0001

First and highest prominent peaks of the mean ε₂ below 14 eV
6.88 eV: 6.65, O p → O p 46% and O p → N p 36%
8.80 eV: 0.91, O p → O p 31% and O p → Mn d 20%
11.56 eV: 1.42, O p → O p 29% and O p → Sn p 15%

Gap within each spin, in r²SCAN+U and in HSE06, both at 500 eV on a 2×2×2 mesh plus the band edges' points, with no rVV10 (eV)
spin 1: 2.86, 4.06
spin 2: 3.85, 5.28
with every transition shifted by one spin's change, 1.42 eV: mean permittivity 2.74, mean index at 589 nm 1.680

Highest prominent peak of the loss function below 25 eV
8.2 eV: 1.00
at the end of that range it is higher, 1.09, so that peak isn't the main loss
the last 2 eV aren't reliable (no local fields, and the bands are running out)

Colour of daylight after 10 µm (CIELAB)
after the shift: L* 100, a* 0, b* 0
with no shift: L* 100, a* -2, b* 4

Values (± is the change between k-meshes, and at least the last digit)
Gap in r²SCAN+rVV10+U (eV): 2.85
Gap in HSE06 (eV): 4.06 ± 0.02
Least direct gap after the shift (eV): 4.14 ± 0.02
Mean electronic permittivity after the shift: 2.77 ± 0.01
Most that the missing bands could add to it, by the sum rule: 0.49
Mean permittivity with no shift: 3.03
Mean index at 589 nm: 1.694 ± 0.001
Birefringence at 589 nm without local fields: 0.268 ± 0.001
Abbe number: 29 ± 1
Energy at which absorption first reaches 1 per µm (eV): 4.17 ± 0.04
Absorption 0.5 eV above the least direct gap (1/µm): 2.6 ± 1.1



Wall time and hardware
r²SCAN+rVV10+U, self-consistent (for the spectrum), in VASP at 600 eV, 26 atoms of S5 (P-1), 36 k-points, 110 bands: 1475 s on 16 CPU cores (AMD EPYC)
r²SCAN+rVV10+U, dielectric function at the held density (for the spectrum), in VASP at 600 eV, 26 atoms of S5 (P-1), 8 k-points, 192 bands: 336 s on 16 CPU cores (AMD EPYC)
r²SCAN+rVV10+U, dielectric function at the held density (for the spectrum), in VASP at 600 eV, 26 atoms of S5 (P-1), 19 k-points, 192 bands: 643 s on 16 CPU cores (AMD EPYC)
r²SCAN+rVV10+U, dipoles at single k-points at the held density (for the spectrum), in VASP at 600 eV, 26 atoms of S5 (P-1), 4 k-points, 128 bands: 149 s on 16 CPU cores (AMD EPYC)
r²SCAN+U, self-consistent (for HSE06's gap), in VASP at 500 eV, 26 atoms of S5 (P-1), 8 k-points, 110 bands: 208 s on 16 CPU cores (AMD EPYC)
r²SCAN+U, continued with the band edges' points (for HSE06's gap), in VASP at 500 eV, 26 atoms of S5 (P-1), 9 k-points, 112 bands: 129 s on 16 CPU cores (AMD EPYC)
HSE06, self-consistent from converged r²SCAN+U orbitals (for HSE06's gap), in VASP at 500 eV, 26 atoms of S5 (P-1), 9 k-points, 96 bands: 1624 s on 16 CPU cores (AMD EPYC)
r²SCAN+U, self-consistent (for the error bar of HSE06's gap), in VASP at 500 eV, 26 atoms of S5 (P-1), 2 k-points, 110 bands: 50 s on 16 CPU cores (AMD EPYC)
r²SCAN+U, continued with the band edges' points (for the error bar of HSE06's gap), in VASP at 500 eV, 26 atoms of S5 (P-1), 4 k-points, 110 bands: 47 s on 16 CPU cores (AMD EPYC)
HSE06, self-consistent from converged r²SCAN+U orbitals (for the error bar of HSE06's gap), in VASP at 500 eV, 26 atoms of S5 (P-1), 4 k-points, 96 bands: 127 s on 16 CPU cores (AMD EPYC)

Further known sources of error: the limited number of empty bands.
